# Ideal strength: Si3Ge3C10Se2S2N20F20, polymorph S2

The nominal charges in Si3Ge3C10Se2S2N20F20 are Si +4, Ge +4, C +4, Se +4, S +4, N -3 and F -1.

## Ideal strength of Si3Ge3C10Se2S2N20F20, polymorph S2

The ideal strength is the highest stress that a perfect crystal bears before it gives way. A real one fails at its flaws far sooner, but the ideal strength sets the limit, and shows which bonds go first and whether shear or tension is the easier way to fail.

The settings and the unstrained structure are those of the elastic constants: VASP with plane waves up to 600 eV and r²SCAN+rVV10, in a cell of 60 atoms with a 3×3×1 k-mesh. There is no spin polarisation or spin–orbit coupling. A load is applied in steps, each to the last one's relaxed cell. One strain is imposed, and the other five and the atoms relax until those stresses match the unstrained cell's, to forces under 10 meV/Å, or 20 after eight points. A relaxation starts from a guess in the open learned potential PET-OMat, where that stays near the start. That guess could break a bond too soon, so where the stress falls by over 3% straight after its highest, the step is done again without it. A load ends once its stress has fallen by about 2% from its highest, or after twelve steps, or at a step that doesn't settle. So only the first peak is found, which may be a slip or a change of structure rather than a fracture. The first pull is across the most widely spaced planes. The shear slides the most widely spaced planes along their shortest repeat, in one sense only. The cell keeps whatever symmetry the load leaves it, so a weaker way of failing that breaks that symmetry, or needs a larger cell, would be missed. The numbers of k-points and of points in the Fourier grids stay as they were, so along a stretch the k-mesh gets finer and the grids coarser.

For each point the listings have VASP's last cycle, its energy in eV and its stress, and then the largest force. The stress is in kbar, in the order xx, yy, zz, xy, yz, zx, and is positive in compression. In the tables it is multiplied by −0.1 and resolved on the load. It is the true stress, and the strain is the engineering one. Normal stresses first have the finite basis's offset taken off, which is 0.270 GPa, with tension positive, times the unstrained volume over the cell's own. The unstrained cell keeps a stress of -0.009 -0.015 -0.008 -0.003 0.006 0.001 GPa, with tension positive and in the order xx, yy, zz, yz, xz, xy. Indices are the conventional cell's, and Cartesian directions refer to the frame that has x along a and y in the plane of a and b. The unstrained cell's last point was:

```
DAV:  14    -0.512746033934E+03   -0.12369E-09   -0.34448E-10  1228   0.929E-05
   1 F= -.51274603E+03 E0= -.51274603E+03  d E =-.386725E-29
  in kB      -2.61020    -2.54869    -2.61963    -0.00664     0.03456    -0.05667
```

The last point's cell, and its atoms' positions in Å and forces in eV/Å, follow. The atoms are in the order 10 C, 20 N, 20 F, 3 Si, 2 S, 3 Ge and 2 Se.

```
  volume of cell :     1016.66
      direct lattice vectors                 reciprocal lattice vectors
     6.446962443 -0.002745731 -0.002752256     0.155126938  0.032564234  0.002953236
    -1.788186119  8.518864272 -0.004894096     0.000050421  0.117397691  0.000987081
    -0.319800834 -0.155522801 18.513319299     0.000023075  0.000035876  0.054015865

 POSITION                                       TOTAL-FORCE (eV/Angst)
 -----------------------------------------------------------------------------------
      3.39626      6.89189     12.26836         0.000292     -0.000204      0.000260
      3.97011      6.24089     13.36951        -0.001151      0.000045      0.000057
      0.81552      7.08551     12.07331        -0.000245      0.000219     -0.000447
     -1.08181      6.35857     13.41716         0.001351      0.000397     -0.000070
     -0.57112      7.42403      5.71896        -0.000284      0.000287     -0.000399
      0.43697      8.25253      5.33652         0.000012      0.000187     -0.000098
     -0.54125      6.99434     12.27922        -0.000504     -0.000307      0.000496
     -0.63071      6.09119      5.17173        -0.000064      0.000187     -0.000260
      2.03925      7.03352     12.07144         0.000051      0.000365     -0.000335
     -0.42620      5.86183     15.63598         0.000165      0.000022     -0.000257
      0.86825      7.82887      9.09614        -0.003592     -0.000175     -0.000159
     -0.48866      5.71706     16.82511        -0.000096      0.000444     -0.000124
      2.91930      0.97854     14.26446         0.000795      0.000016     -0.000872
      5.05721      0.36679     16.66672         0.000987     -0.003223     -0.002128
     -0.60427      4.98976      8.67663         0.000240      0.000343     -0.000256
      0.29832      2.81009     17.04133        -0.001255     -0.000421      0.002352
      1.87933      8.10659      8.77256         0.003712      0.000067     -0.000157
      1.04459      2.90897     16.24349         0.001367      0.000280     -0.002314
      2.17591      4.32816      7.12435        -0.001224     -0.000670     -0.000586
      4.35565      4.05426     -0.00345         0.000228      0.000496      0.000389
      4.93125      4.82035      9.26088        -0.000170     -0.000206      0.000535
      3.50812      3.00618     18.15094        -0.000192     -0.000321     -0.000612
     -0.42316      2.43908     13.28748         0.000661      0.000103     -0.000552
      3.91639      8.09066     16.27132        -0.000686      0.003165      0.002155
      2.14241      5.42393      7.10216         0.000918      0.000390      0.000537
      3.58100      3.83920      3.14593         0.000188     -0.000389     -0.000564
      2.37374      0.40298     15.02300        -0.000820     -0.000016      0.000672
      2.78704      3.14035      2.85353         0.000022      0.000461      0.000549
     -0.39234      1.39138     13.61215        -0.000861     -0.000363      0.000457
     -0.27372      5.91853     14.42803        -0.000241     -0.000093     -0.000022
      1.32211      1.29425      0.75158        -0.000724     -0.000451      0.000771
      3.41968      2.38425      9.46881        -0.000296     -0.000442      0.000559
      1.08314      5.33388      0.57729        -0.000037     -0.000262     -0.000210
      1.89493      1.82280     11.42316         0.000407      0.000199      0.000434
     -0.59223      2.71185      6.62325         0.000062     -0.000147     -0.000053
     -0.25721      2.62747      2.24214         0.000219     -0.001219     -0.000291
      2.28607      5.60036     15.87233         0.000063      0.000116     -0.000166
      3.85709      3.43191     11.73104         0.000264      0.000073      0.000110
      1.31136      7.67363      2.25257         0.000085     -0.000098      0.000390
      4.41861      0.60067      3.93452        -0.000370     -0.000247     -0.000073
      1.86238      4.13129     13.54451         0.000162     -0.000011     -0.000241
      0.70403      1.98517      8.79471        -0.000355     -0.000183     -0.000456
      5.37779      0.48062      1.12729         0.001029      0.000714      0.001076
      3.02989      6.59397      4.26498        -0.000581      0.000534     -0.000969
      1.05795      7.50669     18.04581         0.000121     -0.000479      0.000430
      4.08300      3.78421     15.07475         0.000007     -0.000005     -0.000108
      0.65661      0.38417      3.03354         0.000076      0.000197     -0.001510
      4.89706      5.31410      5.72783         0.000428     -0.000114      0.000455
     -0.86038      6.98787      0.60433        -0.000155     -0.000288      0.000487
      1.82908      4.17693     10.37214         0.000284      0.000018      0.000133
      0.15490      1.18933      1.78434        -0.000575     -0.000265      0.000165
      2.72969      2.95980     10.75500        -0.000163     -0.000203     -0.000613
      0.05898      6.33175     18.29572        -0.000015      0.000218      0.000013
      0.30979      5.47239      3.98935        -0.000188      0.000118     -0.000200
      4.62963      7.56131     11.24230        -0.000208     -0.000010     -0.000208
      1.67640      7.63082      3.93773         0.000595      0.001990     -0.000042
      3.03806      4.99426     14.45030         0.000030     -0.000390     -0.000149
      0.53921      1.50699      7.13386         0.000238     -0.000198      0.002120
      2.52249      1.48667      5.88710        -0.000081     -0.000339     -0.000016
      4.44696      7.83877      6.92007         0.000075      0.000084     -0.000089
 -----------------------------------------------------------------------------------
    total drift:                               -0.003155      0.020240     -0.010997
```

Gaps are followed on the k-mesh alone, whose points are in the calculated cell's reciprocal vectors, so the true one may be smaller.

The levels, in eV, are:

```
on the mesh  k = 0.3333 0.3333 0.0000  highest filled 0.1463  lowest empty 1.4149
on the mesh  k = 0.0000 0.0000 0.0000  highest filled -0.7162  lowest empty 1.3590
```

The gap is 1.3590 − 0.1463 = 1.2127 eV.

### The pull across (0 0 1)

In Cartesian axes the pull is along (0.00, 0.00, 1.00). Each step adds a strain of 4% to the last cell.

Step 1:

```
point 1
DAV:  11    -0.511910142846E+03    0.13972E-05   -0.24894E-05  3408   0.245E-02
   1 F= -.51191014E+03 E0= -.51191014E+03  d E =-.183330E-22
  in kB     -26.47981   -19.40311   -66.12199    -0.54945     4.33905     8.70244
  largest force 3380.2 meV/Å
point 2
DAV:  13    -0.512677004838E+03    0.13279E-05   -0.81789E-06  2408   0.133E-02
   1 F= -.51267700E+03 E0= -.51267700E+03  d E =-.349137E-14
  in kB      -1.79025    -2.66946     1.42672    -0.21102     0.14493    -0.28867
  largest force 633.5 meV/Å
point 3
DAV:  11    -0.512705730008E+03   -0.12050E-05   -0.20267E-05  3048   0.244E-02
   1 F= -.51270573E+03 E0= -.51270573E+03  d E =-.465572E-15
  in kB      -2.27203    -2.74268    -6.97901     0.21172     0.11213    -0.26996
  largest force 227.5 meV/Å
point 4
DAV:  10    -0.512712206399E+03    0.90410E-06   -0.33664E-06  1592   0.182E-02
   1 F= -.51271221E+03 E0= -.51271221E+03  d E =-.141849E-23
  in kB      -3.14460    -2.81637    -7.23920     0.00036     0.22578     0.20085
  largest force 206.6 meV/Å
point 5
DAV:  10    -0.512714398969E+03    0.23234E-06   -0.24645E-05  3232   0.382E-02
   1 F= -.51271440E+03 E0= -.51271440E+03  d E =-.794875E-28
  in kB      -3.05464    -2.80223    -5.36798    -0.02117     0.16153     0.02806
  largest force 175.6 meV/Å
point 6
DAV:  10    -0.512718713552E+03   -0.75888E-06   -0.40435E-06  1736   0.114E-02
   1 F= -.51271871E+03 E0= -.51271871E+03  d E =-.118756E-23
  in kB      -2.65363    -2.75637    -4.33577     0.00252     0.02895    -0.06847
  largest force 155.8 meV/Å
point 7
DAV:   9    -0.512720459116E+03   -0.22286E-05   -0.47663E-06  1824   0.172E-02
   1 F= -.51272046E+03 E0= -.51272046E+03  d E =-.102092E-24
  in kB      -2.64238    -2.63890    -4.71496    -0.06915    -0.08783     0.01978
  largest force 75.1 meV/Å
point 8
DAV:   9    -0.512721542087E+03   -0.15164E-05   -0.39000E-06  1656   0.203E-02
   1 F= -.51272154E+03 E0= -.51272154E+03  d E =-.219779E-25
  in kB      -2.66393    -2.77794    -5.02850    -0.13045     0.03968    -0.03723
  largest force 54.4 meV/Å
point 9
DAV:   9    -0.512723038517E+03    0.95027E-06   -0.63185E-06  2000   0.261E-02
   1 F= -.51272304E+03 E0= -.51272304E+03  d E =-.345821E-23
  in kB      -2.94767    -2.94094    -5.06132    -0.20576     0.06897     0.00627
  largest force 100.7 meV/Å
point 10
DAV:   9    -0.512724271327E+03   -0.16879E-05   -0.28415E-06  1536   0.137E-02
   1 F= -.51272427E+03 E0= -.51272427E+03  d E =-.742631E-24
  in kB      -2.82002    -2.88421    -4.64201    -0.09133    -0.03488    -0.03573
  largest force 99.1 meV/Å
point 11
DAV:   8    -0.512724931750E+03   -0.29701E-05   -0.94303E-06  2200   0.235E-02
   1 F= -.51272493E+03 E0= -.51272493E+03  d E =-.368401E-23
  in kB      -2.63679    -2.70119    -4.15692    -0.01994    -0.03194    -0.12706
  largest force 75.5 meV/Å
point 12
DAV:  10    -0.512724471725E+03   -0.29227E-06   -0.57284E-06  2000   0.130E-02
   1 F= -.51272447E+03 E0= -.51272447E+03  d E =-.689193E-25
  in kB      -3.32038    -3.37974    -4.39086     0.05046     0.04195     0.07868
  largest force 157.4 meV/Å
point 13
DAV:   8    -0.512725467262E+03    0.75027E-06   -0.29986E-06  1624   0.252E-02
   1 F= -.51272547E+03 E0= -.51272547E+03  d E =-.461649E-24
  in kB      -2.49658    -2.41261    -4.09841     0.14526     0.03408    -0.12606
  largest force 36.0 meV/Å
point 14
DAV:   8    -0.512726180960E+03    0.73548E-06   -0.37102E-06  1760   0.172E-02
   1 F= -.51272618E+03 E0= -.51272618E+03  d E =-.319193E-24
  in kB      -2.73832    -2.69977    -4.10048    -0.23163     0.00687     0.00675
  largest force 127.8 meV/Å
point 15
DAV:   8    -0.512726524680E+03    0.17021E-06   -0.64411E-06  2040   0.174E-02
   1 F= -.51272652E+03 E0= -.51272652E+03  d E =-.170598E-24
  in kB      -2.67417    -2.75737    -4.02667     0.01576     0.10600    -0.12360
  largest force 60.8 meV/Å
point 16
DAV:   9    -0.512726607246E+03   -0.12757E-05   -0.63272E-06  1952   0.237E-02
   1 F= -.51272661E+03 E0= -.51272661E+03  d E =-.180746E-24
  in kB      -3.30208    -3.33879    -4.15434    -0.00782     0.02747     0.09518
  largest force 184.7 meV/Å
point 17
DAV:  10    -0.512726740288E+03   -0.45619E-06   -0.23886E-06  1544   0.117E-02
   1 F= -.51272674E+03 E0= -.51272674E+03  d E =-.990341E-25
  in kB      -2.56512    -2.29223    -3.87185     0.01482    -0.09074    -0.07449
  largest force 68.7 meV/Å
point 18
DAV:   9    -0.512727140567E+03   -0.10258E-06   -0.22312E-06  1496   0.879E-03
   1 F= -.51272714E+03 E0= -.51272714E+03  d E =-.111145E-23
  in kB      -2.60721    -2.55158    -3.81082    -0.11444     0.02205    -0.09392
  largest force 114.0 meV/Å
```

The last point's cell, positions and forces are:

```
  volume of cell :     1024.21
      direct lattice vectors                 reciprocal lattice vectors
     6.441889337  0.038973215 -0.027478894     0.155049315  0.032483660  0.002784681
    -1.731672831  8.250862360  0.171105675    -0.000738730  0.121074705 -0.001460886
    -0.393919299  0.229885429 19.251541538     0.000227877 -0.001029733  0.051960851

 POSITION                                       TOTAL-FORCE (eV/Angst)
 -----------------------------------------------------------------------------------
      3.38492      6.91603     12.97730        -0.002791     -0.000530     -0.002028
      3.96224      6.35308     14.12459         0.002667     -0.002589      0.003522
      0.80338      7.07501     12.77629        -0.001645     -0.000331      0.001004
     -1.08471      6.44249     14.18741        -0.002325     -0.001038     -0.000406
     -0.56081      7.28346      6.02891        -0.004807     -0.000071      0.000624
      0.44346      8.10299      5.62001         0.001280      0.001949      0.002872
     -0.55042      6.99269     13.00202         0.001181      0.000759      0.001558
     -0.65409      5.95694      5.47250        -0.007270     -0.000959      0.001934
      2.02736      7.02954     12.76743         0.002330      0.000486      0.000596
     -0.42633      6.08545     16.43740         0.003198     -0.000013     -0.006214
      0.93389      7.67232      9.66445        -0.022580     -0.008153      0.009208
     -0.48648      6.00182     17.63087        -0.001313      0.003023      0.008475
      2.89456      1.32823     14.65670        -0.003033     -0.002901      0.004663
      4.89916      0.79139     17.30016        -0.025403      0.028844      0.016416
     -0.60092      4.97617      9.07880        -0.042536     -0.010535      0.034627
      0.24779      3.07705     17.77392         0.001026     -0.002268      0.001565
      1.95363      7.88192      9.31813         0.023399      0.007090     -0.009334
      1.04967      3.09719     17.02567        -0.000461      0.002316     -0.001595
      2.24806      4.35858      7.44457         0.000557     -0.007534      0.003075
      4.06256      4.19244     19.28339         0.009005      0.013038      0.001748
      5.01318      4.80191      9.73927         0.045218      0.008368     -0.031953
      3.41460      3.35580     18.99388        -0.008038     -0.012765     -0.002181
     -0.50939      2.79831     13.88927         0.002105     -0.047300      0.012319
      3.82887      8.32717     16.96667         0.025729     -0.028102     -0.015632
      2.08637      5.44209      7.39730         0.000192      0.008276     -0.002230
      3.50277      3.93689      3.08909        -0.084782     -0.074187     -0.017537
      2.36500      0.81024     15.46636         0.003571      0.003252     -0.005004
      2.70955      3.18745      2.96631         0.082547      0.075279      0.015211
     -0.42319      1.72630     14.10839        -0.002931      0.047521     -0.011165
     -0.27408      6.08649     15.22792         0.000054      0.001373     -0.002224
      1.28779      1.36297      0.88588         0.006205      0.001362     -0.004006
      3.54197      2.36896     10.13341         0.008456     -0.009286     -0.003855
      1.10558      5.14026      0.65415        -0.000575      0.002832      0.000711
      1.69713      2.14031     11.87024        -0.013901     -0.015282      0.011525
     -0.50040      2.82817      7.00562         0.008104     -0.006932      0.003127
     -0.32196      2.60349      2.41782        -0.003698      0.011111      0.004921
      2.30203      5.79503     16.67909         0.000081      0.002019      0.003057
      3.69341      3.67915     12.30254         0.002307      0.001324      0.004384
      1.33296      7.42971      2.49662         0.000928      0.002101      0.003480
      4.31733      0.71214      3.96211         0.000798     -0.000984     -0.001284
      1.85780      4.26350     14.40204         0.001753     -0.000922      0.000119
      0.91464      2.00342      9.06508        -0.000454     -0.002144     -0.005362
      5.32857      0.57215      1.12860        -0.005901     -0.002855     -0.003442
      2.99561      6.45760      4.60731        -0.005302      0.000593      0.000089
      1.03697      7.73052     18.96243        -0.009811     -0.007479     -0.000250
      4.10282      3.96570     15.91511        -0.000809      0.000956     -0.002222
      0.56936      0.31168      3.08718         0.003973     -0.006890      0.009209
      4.86469      5.23446      6.01311         0.003316      0.000882     -0.000836
     -0.82949      6.80328      0.70022        -0.002374      0.001510     -0.002618
      1.94875      4.33536     10.57240        -0.001424      0.015669     -0.011333
      0.09514      1.19550      1.88000         0.000178     -0.001069     -0.007229
      2.71012      3.13187     11.21876         0.006189      0.007835      0.003741
      0.02662      6.55131     19.13580         0.013612     -0.000130      0.003387
      0.25742      5.32843      4.27268         0.002036     -0.001320     -0.000204
      4.61203      7.51329     11.90234        -0.000952      0.003452     -0.005252
      1.64531      7.46677      4.19349         0.003494     -0.004284     -0.003638
      3.04195      5.15105     15.26688        -0.005165      0.001549     -0.004748
      0.63908      1.58793      7.40270        -0.009533     -0.000799     -0.001985
      2.54061      1.57919      6.03533         0.002723      0.002428     -0.001766
      4.50748      7.73658      7.27024         0.001601      0.002452      0.000364
 -----------------------------------------------------------------------------------
    total drift:                               -0.018215     -0.017954      0.029721
```

The levels, in eV, are:

```
on the mesh  k = 0.3333 0.3333 0.0000  highest filled 0.1293  lowest empty 1.3675
on the mesh  k = 0.0000 0.0000 0.0000  highest filled -0.7412  lowest empty 1.2777
```

The gap is 1.2777 − 0.1293 = 1.1484 eV.

The table follows the longest of each kind of bond that the unstrained crystal has, which are the contacts within 1.2 times an atom's nearest distance and under 1 Å longer than the sum of the covalent radii, or else under 1.1 times that sum, counting only a cation's distances to anions, and leaving out any over 1.4 times the shortest of its kind. Together, the steps are:

| strain (%) | stress (GPa) | energy (meV/atom) | volume (Å³/atom) | space group | gap on the mesh (eV) | longest C–F (Å) | longest C–N (Å) | longest Ge–F (Å) | longest S–F (Å) | longest Si–F (Å) | longest Si–N (Å) |
| --- | --- | --- | --- | --- | --- | --- | --- | --- | --- | --- | --- |
| 0.00 | -0.008 | 0.00 | 16.944 | P1 | 1.213 | 1.325 | 1.367 | 1.768 | 2.552 | 1.569 | 1.685 |
| 4.00 | 0.113 | 0.31 | 17.070 | P1 | 1.148 | 1.325 | 1.366 | 1.768 | 2.551 | 1.569 | 1.682 |

At step 1 the atoms were still moving when the relaxation stopped, with a force of 114 meV/Å, so that row is no relaxed state. 

The crystal gave way or kept moving within the first step, so these steps don't measure its strength along this load.

### The shear on (0 0 −1) along [1 0 0]

In Cartesian axes the plane's normal is (0.00, 0.00, -1.00), and the side that it faces slides along (1.00, 0.00, 0.00). Each step adds a strain of 5.3% to the last cell.

Step 1:

```
point 1
DAV:  13    -0.512026604479E+03    0.72250E-06   -0.10185E-05  2304   0.155E-02
   1 F= -.51202660E+03 E0= -.51202660E+03  d E =-.115432E-14
  in kB     -19.65923    -1.36866   -12.60686    -4.28939     1.50927    42.24157
  largest force 4142.1 meV/Å
point 2
DAV:  14    -0.512690740493E+03    0.13103E-05   -0.59257E-06  1792   0.140E-02
   1 F= -.51269074E+03 E0= -.51269074E+03  d E =-.253694E-20
  in kB      -1.81267    -2.35120    -1.33090     0.78408     0.17483     0.24214
  largest force 778.8 meV/Å
point 3
DAV:  12    -0.512703029941E+03    0.54196E-06   -0.59898E-06  2144   0.175E-02
   1 F= -.51270303E+03 E0= -.51270303E+03  d E =-.942195E-25
  in kB      -2.60318    -2.16268    -1.69147    -0.68275     0.14762     1.14091
  largest force 708.8 meV/Å
point 4
DAV:   9    -0.512705703647E+03    0.65309E-06   -0.10169E-05  2632   0.233E-02
   1 F= -.51270570E+03 E0= -.51270570E+03  d E =-.169606E-21
  in kB      -3.27867    -2.39301    -3.36258    -0.58268     0.04314     3.06815
  largest force 369.4 meV/Å
point 5
DAV:  11    -0.512691909143E+03    0.24326E-05   -0.13430E-05  2864   0.205E-02
   1 F= -.51269191E+03 E0= -.51269191E+03  d E =-.612225E-11
  in kB      -7.41851    -3.20239    -4.92753    -0.07578     0.18811     4.06517
  largest force 2142.9 meV/Å
point 6
DAV:  10    -0.512712987710E+03   -0.54949E-06   -0.41482E-06  1760   0.129E-02
   1 F= -.51271299E+03 E0= -.51271299E+03  d E =-.109096E-31
  in kB      -1.34435    -2.55677    -1.82631     0.46232    -0.08108     1.60520
  largest force 737.4 meV/Å
point 7
DAV:   9    -0.512717139702E+03    0.10367E-05   -0.36482E-06  1776   0.180E-02
   1 F= -.51271714E+03 E0= -.51271714E+03  d E =-.735990E-25
  in kB      -2.81656    -2.76160    -3.30256    -0.02355     0.04084     2.08513
  largest force 188.4 meV/Å
point 8
DAV:   9    -0.512717881353E+03   -0.48421E-07   -0.85269E-06  2160   0.282E-02
   1 F= -.51271788E+03 E0= -.51271788E+03  d E =-.115992E-23
  in kB      -3.00214    -2.61695    -2.50314     0.03110     0.04058     1.70008
  largest force 408.6 meV/Å
point 9
DAV:   9    -0.512719450370E+03    0.10672E-06   -0.67441E-06  1976   0.251E-02
   1 F= -.51271945E+03 E0= -.51271945E+03  d E =-.984587E-26
  in kB      -2.98803    -2.72217    -3.07199    -0.09101     0.09144     1.81320
  largest force 100.6 meV/Å
point 10
DAV:   9    -0.512720249256E+03   -0.21345E-05   -0.13255E-05  2552   0.182E-02
   1 F= -.51272025E+03 E0= -.51272025E+03  d E =-.635055E-27
  in kB      -2.62015    -2.72998    -3.04400     0.02057    -0.01929     1.71924
  largest force 284.2 meV/Å
point 11
DAV:   8    -0.512721098086E+03    0.23061E-05   -0.83011E-06  2104   0.194E-02
   1 F= -.51272110E+03 E0= -.51272110E+03  d E =-.455990E-28
  in kB      -2.50184    -2.38010    -2.60377    -0.22171     0.16014     1.54772
  largest force 240.0 meV/Å
point 12
DAV:   8    -0.512720997600E+03   -0.71701E-06   -0.17815E-05  2984   0.217E-02
   1 F= -.51272100E+03 E0= -.51272100E+03  d E =-.377277E-27
  in kB      -3.16334    -2.87250    -2.50690     0.22599    -0.14392     1.87745
  largest force 347.6 meV/Å
point 13
DAV:   8    -0.512722032911E+03    0.13617E-05   -0.38934E-06  1688   0.177E-02
   1 F= -.51272203E+03 E0= -.51272203E+03  d E =-.730709E-27
  in kB      -2.65760    -2.46521    -2.57981    -0.10177     0.02090     1.60925
  largest force 79.6 meV/Å
point 14
DAV:   6    -0.512722527615E+03    0.18287E-05   -0.22886E-05  3192   0.307E-02
   1 F= -.51272253E+03 E0= -.51272253E+03  d E =-.237109E-26
  in kB      -2.83623    -2.67286    -2.66017     0.06022    -0.07551     1.74410
  largest force 161.4 meV/Å
point 15
DAV:   7    -0.512722844156E+03    0.91510E-06   -0.11948E-05  2648   0.269E-02
   1 F= -.51272284E+03 E0= -.51272284E+03  d E =-.464373E-26
  in kB      -3.19718    -3.08170    -2.85192     0.12316    -0.12451     1.83089
  largest force 326.8 meV/Å
point 16
DAV:   8    -0.512723639685E+03   -0.24232E-05   -0.20295E-05  2928   0.306E-02
   1 F= -.51272364E+03 E0= -.51272364E+03  d E =-.107632E-26
  in kB      -3.18568    -3.29576    -2.70115    -0.05507    -0.03379     1.76710
  largest force 274.5 meV/Å
point 17
DAV:   9    -0.512724970412E+03    0.11022E-05   -0.33894E-06  1560   0.179E-02
   1 F= -.51272497E+03 E0= -.51272497E+03  d E =-.400755E-28
  in kB      -2.93788    -3.20319    -2.78377    -0.20252     0.03279     1.50797
  largest force 101.8 meV/Å
point 18
DAV:   9    -0.512725742340E+03    0.23827E-05   -0.39994E-06  1632   0.240E-02
   1 F= -.51272574E+03 E0= -.51272574E+03  d E =-.668622E-29
  in kB      -2.86234    -2.87366    -2.72108    -0.24802     0.13833     1.39435
  largest force 128.5 meV/Å
```

The last point's cell, positions and forces are:

```
  volume of cell :     1019.28
      direct lattice vectors                 reciprocal lattice vectors
     6.445953736 -0.056687434 -0.002716042     0.155438932  0.033906487  0.011078494
    -1.859174499  8.517069828  0.018430543     0.001034799  0.117635725  0.000661280
    -1.305494085 -0.093085042 18.601878059     0.000021670 -0.000111602  0.053758975

 POSITION                                       TOTAL-FORCE (eV/Angst)
 -----------------------------------------------------------------------------------
      2.62808      6.85786     12.31541         0.006214      0.004155      0.003569
      3.19298      6.23481     13.43712         0.002026      0.002791     -0.005185
      0.04912      7.07024     12.12256        -0.001997     -0.003372      0.000115
     -1.85669      6.39333     13.48469         0.002352      0.003101     -0.003323
     -0.91073      7.43240      5.75784        -0.001814     -0.000987      0.000708
      0.10439      8.26544      5.40368         0.001492     -0.001553     -0.003730
     -1.30801      6.99379     12.33163        -0.000402     -0.006124      0.006279
     -0.96888      6.11002      5.18441         0.000943      0.001074     -0.000805
      1.27242      7.00899     12.11673         0.000810      0.001527     -0.001709
     -1.24902      5.92234     15.71348        -0.000582      0.001439      0.000333
      0.43082      7.78521      9.12040         0.029626      0.014469     -0.005975
     -1.35375      5.78220     16.89920        -0.000166      0.002159      0.010057
      2.17980      0.99530     14.30076         0.011839      0.009187     -0.015815
      4.23835      0.35108     16.84162        -0.057225      0.059819      0.043100
     -1.08631      4.98015      8.69704        -0.091431     -0.035889      0.082647
     -0.56785      2.91346     17.07063        -0.031529     -0.002519      0.035187
      1.44597      8.05342      8.79984        -0.027451     -0.015788      0.006860
      0.23283      2.93546     16.32139         0.032494      0.005848     -0.035704
      1.79351      4.32400      7.19247         0.001663      0.045664      0.002007
      3.11077      3.88637     18.53817        -0.039339     -0.055899     -0.021693
      4.57105      4.66549      9.41327         0.092571      0.036627     -0.081180
      2.58991      2.95088     18.29626         0.038958      0.057144      0.021425
     -1.15417      2.37056     13.45834        -0.000181     -0.049812      0.017055
      3.04725      8.12153     16.41438         0.056628     -0.059970     -0.041519
      1.73546      5.41701      7.12155        -0.003699     -0.044476     -0.000375
      3.26668      3.88398      3.03449        -0.048214     -0.049272     -0.014725
      1.63571      0.44952     15.08184        -0.012307     -0.008746      0.017054
      2.48583      3.13512      2.84844         0.047657      0.050821      0.017306
     -1.13016      1.29584     13.68037         0.000867      0.049651     -0.016253
     -1.05367      5.97593     14.51017        -0.002780      0.000486     -0.003974
      1.07033      1.30915      0.79567        -0.015773     -0.004679      0.006606
      2.93603      2.27820      9.70964        -0.003503     -0.002230      0.003325
      1.03014      5.44253      0.66625         0.009571     -0.003628      0.001768
      1.16524      1.91331     11.50211         0.001225      0.008704      0.000303
     -0.90351      2.70666      6.55731         0.000456      0.003312      0.000077
     -0.55348      2.62385      2.25189        -0.001866      0.000195      0.001616
      1.47984      5.63136     15.94362        -0.000063     -0.000321      0.001821
      3.18096      3.42625     11.95075        -0.007840      0.001663      0.003162
      0.96513      7.77274      2.32081        -0.016154      0.005180     -0.024159
      4.18114      0.63419      4.01247         0.000344      0.002317     -0.000559
      1.06342      4.16051     13.61715        -0.002493     -0.003030     -0.000009
      0.30147      2.00644      8.78343         0.001013     -0.000373      0.002444
      5.17500      0.33610      1.22716         0.024555      0.005088     -0.004115
      2.70055      6.61473      4.26769         0.010010     -0.008443     -0.003908
     -0.04208      7.68253     18.20607         0.010810      0.011258     -0.001320
      3.26685      3.79417     15.16860         0.002953      0.000170     -0.002498
      0.45225      0.45079      3.11988        -0.020740      0.025029     -0.036166
      4.54617      5.27263      5.71182        -0.002057      0.001302      0.002612
     -1.00514      6.97651      0.50787        -0.009419      0.001814     -0.000491
      1.37065      4.20687     10.34244         0.001304     -0.004968      0.002866
     -0.08256      1.18968      1.84276         0.015851     -0.017381      0.032083
      2.14260      2.95755     10.87920         0.005411     -0.005476     -0.008091
     -0.98064      6.44972     18.40176        -0.008153     -0.016490     -0.008133
     -0.01534      5.51155      4.00236        -0.001067      0.001900     -0.000713
      3.87164      7.48546     11.27268        -0.006573     -0.003113      0.009223
      1.35223      7.67409      3.99784         0.009753     -0.012374      0.016087
      2.23990      5.01327     14.53123         0.001042      0.005520     -0.011578
      0.21569      1.51420      7.12139        -0.003642     -0.003313      0.005018
      2.24236      1.50064      5.94656        -0.001048     -0.000058     -0.002451
      4.08687      7.77856      6.94175        -0.000933      0.000868      0.003444
 -----------------------------------------------------------------------------------
    total drift:                                0.020215      0.042002     -0.038447
```

The levels, in eV, are:

```
on the mesh  k = 0.3333 0.3333 0.0000  highest filled 0.1424  lowest empty 1.3868
on the mesh  k = 0.3333 0.0000 0.0000  highest filled 0.1420  lowest empty 1.3350
```

The gap is 1.3350 − 0.1424 = 1.1926 eV.

The table follows the longest of each kind of bond that the unstrained crystal has, which are the contacts within 1.2 times an atom's nearest distance and under 1 Å longer than the sum of the covalent radii, or else under 1.1 times that sum, counting only a cation's distances to anions, and leaving out any over 1.4 times the shortest of its kind. Together, the steps are:

| strain (%) | stress (GPa) | energy (meV/atom) | volume (Å³/atom) | space group | gap on the mesh (eV) | longest C–F (Å) | longest C–N (Å) | longest Ge–F (Å) | longest S–F (Å) | longest Si–F (Å) | longest Si–N (Å) |
| --- | --- | --- | --- | --- | --- | --- | --- | --- | --- | --- | --- |
| 0.00 | -0.006 | 0.00 | 16.944 | P1 | 1.213 | 1.325 | 1.367 | 1.768 | 2.552 | 1.569 | 1.685 |
| 5.33 | 0.139 | 0.34 | 16.988 | P1 | 1.193 | 1.326 | 1.368 | 1.767 | 2.553 | 1.569 | 1.686 |

At step 1 the atoms were still moving when the relaxation stopped, with a force of 128 meV/Å, so that row is no relaxed state. 

The crystal gave way or kept moving within the first step, so these steps don't measure its strength along this load.

### All the loads

This structure's mechanical stability is undecided, so a strain that broke its symmetry might meet no resistance. In the pull across (0 0 1), the atoms were still moving when the last step stopped, with a force of 114 meV/Å. In the shear on (0 0 −1) along [1 0 0], the atoms were still moving when the last step stopped, with a force of 128 meV/Å. These strengths are for a perfect crystal at 0 K, with its symmetry kept, and along these loads alone. The weakest direction may be another, and vibrations and flaws would lower them all. Their ranges come from the steps' size alone, and leave out the k-mesh and the functional's error.
